# Thermoelectric transport: VBSO3, polymorph S13

The nominal charges in VBSO3 are V +5, B +3, S -2 and O -2.

Seebeck coefficient from the bands alone at 300 K, by net doping, for S13 with a gap of 0.57 eV, in μV/K (VASP, r²SCAN+U without spin–orbit coupling; BoltzTraP2; ± is the largest change with a tenth of the k-points left out)
| State | Carriers | 10¹⁸ per cm³ | 10¹⁹ | 10²⁰ | 10¹⁹, with the rate following the density of states |
| --- | --- | --- | --- | --- | --- |
| S13 | holes | +548 | +351 ± 1 | +164 | +293 |
| S13 | electrons (too heavy for band transport) | −634 | −436 ± 1 | −233 | −448 |

Spins
U − J is 1.9 eV on V d, as fixed by matching HSE06's moment in this compound. The moments were started opposed, as in the lowest of the calculated orders that fit this cell, and the cell ended with 8.0 μB. That state is kept at every temperature. That parts the two spins' edges by 252 meV for holes and 664 meV for electrons. Once heat disorders the moments both spins would count alike, which can double a band's effective density of states and add up to (k/e) ln 2 to the size of its Seebeck coefficient.

No power factor or zT
Neither is given for holes and electrons, since their scattering wasn't calculated.
